# Thermal conductivity of the lattice: Rb3SrCaCdCl9, polymorph S1117

The nominal charges in Rb3SrCaCdCl9 are Rb +1, Sr +2, Ca +2, Cd +2 and Cl -1.

Thermal conductivity of the lattice of polymorph S1117, from three-phonon and isotope scattering in the learned potential (phono3py, relaxation times, with the terms between branches)
| T (K) | Mean over directions (W/(m K)) | Share from coherence between branches |
| --- | --- | --- |
| 100 | 0.428 | 79% |
| 200 | 0.454 | 86% |
| 300 | 0.431 | 89% |
| 600 | 0.366 | 93% |
| 900 | 0.320 | 95% |

At 300 K, in W/(m K)
| Mean | Error bar | Along a | Along b | Along c | Mean with 30 nm grains |
| --- | --- | --- | --- | --- | --- |
| 0.431 | ±0.003 | 0.435 | 0.453 | 0.412 | 0.430 |

Sources of the error bar of S1117, added in quadrature
| Source | Arithmetic | Change (W/(m K)) |
| --- | --- | --- |
| Mesh | 0.434 − 0.431 | 0.003 |
| Range of the constants | 0.435 − 0.434 | 0.001 |

Diffusivity κ/C and effusivity √(κC) of S1117, from the mean conductivity and the harmonic heat capacity
| T (K) | κ (W/(m K)) | C (MJ/(m³ K)) | Diffusivity (mm²/s) | Effusivity (W √s/(m² K)) |
| --- | --- | --- | --- | --- |
| 100 | 0.428 | 1.06 | 0.404 | 670 |
| 300 | 0.431 | 1.35 | 0.320 | 760 |
| 600 | 0.366 | 1.39 | 0.264 | 710 |

The modes of S1117 at 300 K, with medians weighted by the heat carried as particles
| Median frequency (THz) | Speed (km/s) | Lifetime (ps) | Mean free path (nm) |
| --- | --- | --- | --- |
| 5.4 | 1.16 | 0.41 | 0.46 |

Anharmonicity of S1117
| T (K) | Width ÷ frequency, capped at 100%, mean by heat capacity | Heat capacity in overdamped modes | Anharmonic share of the rms force |
| --- | --- | --- | --- |
| 100 | 9.2% | 0.7% | 28% |
| 300 | 21.9% | 1.8% | 63% |
| 600 | 39.8% | 6.8% | 91% |

Limits and warnings
The bar is the mean's alone, and covers the mesh and the range of the third-order constants, but those constants weren't tested against DFT for S1117. It doesn't cover the harmonic supercell's size, four-phonon scattering, the shift of frequencies with temperature or defects, which may matter more.
In S1117 the modes' widths at 300 K average 22% of their frequencies, counting none as over 100%, and modes wider than their frequency hold 1.8% of the heat capacity. The theory takes the widths to be small, so the value is far rougher than its bar.
With the force constants interpolated between the supercell's own wave vectors, S1117 has imaginary modes down to 0.13i THz, which are left out of any sum that meets them. At q = (0, 0, 1/2) in the conventional cell's reciprocal axes, interpolation gives 0.13i THz, and a supercell that holds that wave vector gives 0.20 THz. So that mode is an artefact of the interpolation.
In S1117 63% of the rms force at 300 K isn't harmonic, so its values at that temperature and above are rough.
For Rb in S1117 47% of the rms force isn't harmonic at 100 K, so that element's motion is rough from there.
No separate long-range electric term is added to the phonons, so the splitting of longitudinal from transverse optical modes is missing at Γ and rough near it.
The values are for a perfect crystal, and assume that the phase survives at each temperature.

Wall time and hardware
The test of anharmonicity, the third-order constants and phono3py's three runs, in the learned potential, for S1117 (60 atoms in the cell): 2,262 s on one H100 and 20 CPU cores, both shared with up to five other calculations.






Further known sources of error: the Lorentzian lines, which overstate the terms between branches.